# Excerpts of the DFT runs: BaSrV3PbO9

Calculated with VASP (r²SCAN+rVV10).

The nominal charges in BaSrV3PbO9 are Ba +2, Sr +2, V +4, Pb +2 and O -2.

VASP, the last line of OSZICAR for every state that had DFT:
polymorph F1, state F1-79, 60 atoms: 1 F= -.97356781E+03 E0= -.97353020E+03  d E =-.752261E-01  mag=    11.9996
    E0 / atoms = -973.53020 / 60 = -16.22550 eV
polymorph F1, state F1-114, 60 atoms: 1 F= -.97355369E+03 E0= -.97351527E+03  d E =-.768377E-01  mag=    12.0005
    E0 / atoms = -973.51527 / 60 = -16.22525 eV
polymorph F1, state F1-1′, 30 atoms: 1 F= -.48677123E+03 E0= -.48674757E+03  d E =-.473143E-01  mag=     5.9953
    E0 / atoms = -486.74757 / 30 = -16.22492 eV
polymorph F1, state F1-1′′, 30 atoms: 1 F= -.48677124E+03 E0= -.48674761E+03  d E =-.472681E-01  mag=     5.9996
    E0 / atoms = -486.74761 / 30 = -16.22492 eV
polymorph F1, state F1-1, 30 atoms: 1 F= -.48677096E+03 E0= -.48674724E+03  d E =-.474266E-01  mag=     5.9843
    E0 / atoms = -486.74724 / 30 = -16.22491 eV
polymorph F1, state F1-131, 60 atoms: 1 F= -.97352890E+03 E0= -.97349050E+03  d E =-.767873E-01  mag=    11.9926
    E0 / atoms = -973.49050 / 60 = -16.22484 eV
polymorph F1, state F1-491, 60 atoms: 1 F= -.97350329E+03 E0= -.97346647E+03  d E =-.736340E-01  mag=    12.0039
    E0 / atoms = -973.46647 / 60 = -16.22444 eV
polymorph F1, state F1-SQS, 60 atoms: 1 F= -.97347868E+03 E0= -.97343849E+03  d E =-.803779E-01  mag=    12.0007
    E0 / atoms = -973.43849 / 60 = -16.22397 eV
polymorph F1, state F1-848, 60 atoms: 1 F= -.97347243E+03 E0= -.97343403E+03  d E =-.767949E-01  mag=    11.9998
    E0 / atoms = -973.43403 / 60 = -16.22390 eV
polymorph F1, state F1-1066, 60 atoms: 1 F= -.97346101E+03 E0= -.97342137E+03  d E =-.792739E-01  mag=    12.0097
    E0 / atoms = -973.42137 / 60 = -16.22369 eV
polymorph F1, state F1-876, 60 atoms: 1 F= -.97342616E+03 E0= -.97338698E+03  d E =-.783557E-01  mag=    12.0013
    E0 / atoms = -973.38698 / 60 = -16.22312 eV
polymorph F1, state S878, 30 atoms: 1 F= -.48669419E+03 E0= -.48667357E+03  d E =-.412520E-01  mag=     6.0009
    E0 / atoms = -486.67357 / 30 = -16.22245 eV
polymorph F1, state S1, 60 atoms: 1 F= -.97340389E+03 E0= -.97334626E+03  d E =-.115274E+00  mag=    11.9334
    E0 / atoms = -973.34626 / 60 = -16.22244 eV
polymorph S1677, state S1677, 30 atoms: 1 F= -.48563166E+03 E0= -.48562681E+03  d E =-.969584E-02  mag=     5.9999
    E0 / atoms = -485.62681 / 30 = -16.18756 eV
polymorph S1633, state S1633, 30 atoms: 1 F= -.48529893E+03 E0= -.48529893E+03  d E =-.144943E-35  mag=     6.0002
    E0 / atoms = -485.29893 / 30 = -16.17663 eV
polymorph S1632, state S1632, 30 atoms: 1 F= -.48518780E+03 E0= -.48518780E+03  d E =-.405510E-30  mag=     6.0000
    E0 / atoms = -485.18780 / 30 = -16.17293 eV
The same for the competing phases that are in no reaction up to 1200 K:
O11SrV6, 36 atoms: 1 F= -.45809014E+03 E0= -.45805529E+03  d E =-.696947E-01  mag=    19.9978
    E0 / atoms = -458.05529 / 36 = -12.72376 eV

VASP's OSZICAR for state F1-79:
       N       E                     dE             d eps       ncg     rms          rms(c)
DAV:   1     0.143390932935E+05    0.14339E+05   -0.20498E+05 34605   0.209E+03
DAV:   2     0.282553321368E+04   -0.11514E+05   -0.10427E+05 35460   0.101E+03
DAV:   3    -0.386895007414E+03   -0.32124E+04   -0.28689E+04 51360   0.564E+02
DAV:   4    -0.120019294231E+04   -0.81330E+03   -0.75182E+03 60075   0.381E+02
DAV:   5    -0.132528532204E+04   -0.12509E+03   -0.12005E+03 61230   0.185E+02
DAV:   6    -0.134349073424E+04   -0.18205E+02   -0.17660E+02 62400   0.793E+01    0.882E+01
DAV:   7    -0.999556286319E+03    0.34393E+03   -0.21084E+02 56085   0.830E+01    0.490E+01
DAV:   8    -0.994336927230E+03    0.52194E+01   -0.27251E+02 59895   0.609E+01    0.482E+01
DAV:   9    -0.981254162100E+03    0.13083E+02   -0.80553E+01 59100   0.411E+01    0.438E+01
DAV:  10    -0.976038807863E+03    0.52154E+01   -0.11237E+01 60960   0.187E+01    0.353E+01
DAV:  11    -0.974860120332E+03    0.11787E+01   -0.16613E+00 60435   0.690E+00    0.324E+01
DAV:  12    -0.974080610311E+03    0.77951E+00   -0.51086E+00 57450   0.805E+00    0.299E+01
DAV:  13    -0.977117631063E+03   -0.30370E+01   -0.24867E+01 57090   0.194E+01    0.305E+01
DAV:  14    -0.973903892465E+03    0.32137E+01   -0.14066E+01 59400   0.130E+01    0.140E+01
DAV:  15    -0.974173149461E+03   -0.26926E+00   -0.63826E+00 59790   0.818E+00    0.130E+01
DAV:  16    -0.973436878746E+03    0.73627E+00   -0.22109E+00 61230   0.555E+00    0.741E+00
DAV:  17    -0.973345374811E+03    0.91504E-01   -0.63710E-01 59085   0.371E+00    0.402E+00
DAV:  18    -0.973395957940E+03   -0.50583E-01   -0.13356E-01 58980   0.206E+00    0.318E+00
DAV:  19    -0.973463695188E+03   -0.67737E-01   -0.11262E-01 60240   0.144E+00    0.273E+00
DAV:  20    -0.973587040624E+03   -0.12335E+00   -0.26526E-01 60405   0.287E+00    0.286E+00
DAV:  21    -0.973562080790E+03    0.24960E-01   -0.95849E-02 61215   0.182E+00    0.174E+00
DAV:  22    -0.973561484419E+03    0.59637E-03   -0.34442E-02 60975   0.810E-01    0.956E-01
DAV:  23    -0.973566038034E+03   -0.45536E-02   -0.12725E-02 59580   0.528E-01    0.469E-01
DAV:  24    -0.973567315574E+03   -0.12775E-02   -0.36654E-03 61845   0.363E-01    0.424E-01
DAV:  25    -0.973567573758E+03   -0.25818E-03   -0.43814E-03 60030   0.349E-01    0.301E-01
DAV:  26    -0.973567218323E+03    0.35543E-03   -0.17664E-03 59670   0.308E-01    0.215E-01
DAV:  27    -0.973567648442E+03   -0.43012E-03   -0.77606E-04 58365   0.168E-01    0.130E-01
DAV:  28    -0.973567710673E+03   -0.62231E-04   -0.33579E-04 52665   0.977E-02    0.110E-01
DAV:  29    -0.973567881430E+03   -0.17076E-03   -0.39462E-04 42240   0.768E-02    0.154E-01
DAV:  30    -0.973567815298E+03    0.66131E-04   -0.26917E-04 43290   0.945E-02    0.951E-02
DAV:  31    -0.973567790845E+03    0.24453E-04   -0.13909E-04 39615   0.658E-02    0.482E-02
DAV:  32    -0.973567810484E+03   -0.19638E-04   -0.33250E-05 21735   0.439E-02    0.423E-02
DAV:  33    -0.973567816806E+03   -0.63226E-05   -0.22834E-05 22185   0.420E-02
   1 F= -.97356782E+03 E0= -.97353021E+03  d E =-.752059E-01  mag=    12.0051

VASP's OUTCAR for state F1-79, positions and forces, with the atoms in the order O O O O O O O O O O O O O O O O O O O O O O O O O O O O O O O O O O O O V V V V V V V V V V V V Sr Sr Sr Sr Ba Ba Ba Ba Pb Pb Pb Pb:
 POSITION                                       TOTAL-FORCE (eV/Angst)
 -----------------------------------------------------------------------------------
      4.10359      4.10359      7.62626         0.003301      0.003301      0.005124
      0.00000      2.74344      5.73087        -0.000000     -0.000000     -0.003488
      4.12031      1.36657     15.54432         0.000884     -0.000884     -0.006359
      4.10850      4.10850     11.55567         0.001371      0.001371     -0.001791
      0.00000      2.74344      9.59647        -0.000000     -0.000000      0.014019
      4.12972      1.35716     19.31601        -0.000366      0.000366      0.003108
      4.12031      4.12031     15.54432         0.000884      0.000884     -0.006359
      0.00000      2.74344     13.56030        -0.000000     -0.000000     -0.030325
      4.11998      1.36690      0.08007        -0.000364      0.000364     -0.005611
      4.12972      4.12972     19.31601        -0.000366     -0.000366      0.003108
      0.00000      2.74344     17.42302        -0.000000     -0.000000      0.021064
      4.10844      1.37844      3.82872         0.001690     -0.001690      0.000216
      4.11998      4.11998      0.08007        -0.000364     -0.000364     -0.005611
      0.00000      2.74344     21.27492        -0.000000     -0.000000      0.021796
      4.10359      1.38329      7.62626         0.003301     -0.003301      0.005124
      4.10844      4.10844      3.82872         0.001690      0.001690      0.000216
      0.00000      2.74344      1.95652        -0.000000     -0.000000     -0.016747
      4.10850      1.37838     11.55567         0.001371     -0.001371     -0.001791
      1.38329      1.38329      7.62626        -0.003301     -0.003301      0.005124
      2.74344      0.00000      5.73087        -0.000000     -0.000000     -0.003488
      1.36657      4.12031     15.54432        -0.000884      0.000884     -0.006359
      1.37838      1.37838     11.55567        -0.001371     -0.001371     -0.001791
      2.74344      0.00000      9.59647        -0.000000     -0.000000      0.014019
      1.35716      4.12972     19.31601         0.000366     -0.000366      0.003108
      1.36657      1.36657     15.54432        -0.000884     -0.000884     -0.006359
      2.74344      0.00000     13.56030        -0.000000     -0.000000     -0.030325
      1.36690      4.11998      0.08007         0.000364     -0.000364     -0.005611
      1.35716      1.35716     19.31601         0.000366      0.000366      0.003108
      2.74344      0.00000     17.42302        -0.000000     -0.000000      0.021064
      1.37844      4.10844      3.82872        -0.001690      0.001690      0.000216
      1.36690      1.36690      0.08007         0.000364      0.000364     -0.005611
      2.74344      0.00000     21.27492        -0.000000     -0.000000      0.021796
      1.38329      4.10359      7.62626        -0.003301      0.003301      0.005124
      1.37844      1.37844      3.82872        -0.001690     -0.001690      0.000216
      2.74344      0.00000      1.95652        -0.000000     -0.000000     -0.016747
      1.37838      4.10850     11.55567        -0.001371      0.001371     -0.001791
      2.74344      0.00000      7.65342        -0.000000     -0.000000     -0.015856
      2.74344      0.00000     11.55864        -0.000000     -0.000000      0.021277
      2.74344      0.00000     15.51584        -0.000000     -0.000000     -0.012729
      0.00000      2.74344     19.32167        -0.000000     -0.000000     -0.002974
      0.00000      2.74344      0.05165        -0.000000     -0.000000      0.006563
      0.00000      2.74344      3.83830        -0.000000     -0.000000      0.002358
      0.00000      2.74344      7.65342        -0.000000     -0.000000     -0.015856
      0.00000      2.74344     11.55864        -0.000000     -0.000000      0.021277
      0.00000      2.74344     15.51584        -0.000000     -0.000000     -0.012729
      2.74344      0.00000     19.32167        -0.000000     -0.000000     -0.002974
      2.74344      0.00000      0.05165        -0.000000     -0.000000      0.006563
      2.74344      0.00000      3.83830        -0.000000     -0.000000      0.002358
      2.74344      2.74344      1.94975        -0.000000     -0.000000      0.020625
      2.74344      2.74344      5.75701        -0.000000     -0.000000     -0.022964
      0.00000      0.00000     17.43150        -0.000000     -0.000000      0.002537
      0.00000      0.00000      1.94104        -0.000000     -0.000000      0.024419
      2.74344      2.74344     13.54222        -0.000000     -0.000000     -0.017951
      2.74344      2.74344     21.26968        -0.000000     -0.000000     -0.004004
      0.00000      0.00000     13.54210        -0.000000     -0.000000     -0.015173
      0.00000      0.00000      9.59410        -0.000000     -0.000000      0.022274
      2.74344      2.74344     17.39539        -0.000000     -0.000000      0.005391
      2.74344      2.74344      9.62080        -0.000000     -0.000000      0.033402
      0.00000      0.00000     21.26430        -0.000000     -0.000000     -0.003191
      0.00000      0.00000      5.74536        -0.000000     -0.000000     -0.034024
 -----------------------------------------------------------------------------------
    total drift:                                0.000000      0.000000     -0.022766
